# A search for the first reaction for F1-1: RbMg2Tl4HgI10

Its self-consistent runs, the preliminary ones and those for corrections included. Energies and band edges depend on the cutoff and k-points, and different programs and functionals share no zero
| Program | Functional | Cutoff (eV) | Cell | Å³/atom | k-points | Energy (eV) | Pressure (GPa) | Largest force (eV/Å) |
| --- | --- | --- | --- | --- | --- | --- | --- | --- |
| VASP | r2scan+rvv10 (spin) | 500 | Hg2I2 | 38.047 | 8 | −147.15864 |  | 0.0830 |
| VASP | r2scan+rvv10 | 600 | Hg2I2 | 35.786 | 6 | −147.21020 | −0.031 | 0.0011 |
| VASP | r2scan+rvv10 | 600 | Hg2I2 | 35.786 | 20 | −147.23502 | −0.047 | 0.0336 |
| VASP | r2scan+rvv10 (spin) | 500 | Rb4Mg4I12 | 38.089 | 5 | −400.24594 |  | 0.0446 |
| VASP | r2scan+rvv10 | 600 | Rb4Mg4I12 | 37.175 | 4 | −400.28559 | 0.005 | 0.0042 |
| VASP | r2scan+rvv10 | 600 | Rb4Mg4I12 | 37.175 | 14 | −400.29564 | −0.006 | 0.0042 |
| VASP | r2scan+rvv10 (spin) | 500 | Tl8Mg2I12 | 38.401 | 4 | −739.97210 |  | 0.0700 |
| VASP | r2scan+rvv10 | 600 | Tl8Mg2I12 | 36.586 | 3 | −740.09850 | 0.022 | 0.0115 |
| VASP | r2scan+rvv10 | 600 | Tl8Mg2I12 | 36.586 | 9 | −740.14192 | −0.019 | 0.0382 |
| VASP | r2scan+rvv10 (spin) | 500 | Tl8Hg2I12 | 38.517 | 4 | −824.30363 |  | 0.1247 |
| VASP | r2scan+rvv10 | 600 | Tl8Hg2I12 | 37.020 | 3 | −824.35191 | 0.046 | 0.0300 |
| VASP | r2scan+rvv10 | 600 | Tl8Hg2I12 | 37.020 | 9 | −824.46709 | −0.034 | 0.0421 |
| VASP | r2scan+rvv10 (spin) | 500 | Rb8Mg2I12 | 44.850 | 4 | −461.84681 |  | 0.0264 |
| VASP | r2scan+rvv10 | 600 | Rb8Mg2I12 | 43.267 | 2 | −461.90608 | 0.022 | 0.0085 |
| VASP | r2scan+rvv10 | 600 | Rb8Mg2I12 | 43.267 | 6 | −461.91728 | 0.013 | 0.0071 |
| VASP | r2scan+rvv10 (spin) | 500 | Mg4Tl4I12 | 36.178 | 5 | −539.10993 |  | 0.0455 |
| VASP | r2scan+rvv10 | 600 | Mg4Tl4I12 | 35.036 | 4 | −539.16851 | 0.041 | 0.0116 |
| VASP | r2scan+rvv10 | 600 | Mg4Tl4I12 | 35.036 | 14 | −539.17511 | 0.021 | 0.0189 |
| VASP | r2scan+rvv10 | 600 | O1H2 | 650.000 | 1 | −15.06425 | −0.002 | 0.0013 |
| VASP | r2scan+rvv10 | 600 | O1H2 | 650.000 | 1 | −15.06427 | −0.002 | 0.0012 |
| VASP | r2scan+rvv10 (spin) | 500 | H24O12 | 7.553 | 6 | −189.25167 |  | 0.1471 |
| VASP | r2scan+rvv10 | 600 | H24O12 | 7.623 | 6 | −189.36414 | 0.038 | 0.0126 |
| VASP | r2scan+rvv10 | 600 | H24O12 | 7.623 | 16 | −189.36403 | −0.232 | 0.0126 |
| VASP | r2scan+rvv10 (spin) | 500 | H24O12 | 7.799 | 6 | −189.14530 |  | 0.1302 |
| VASP | r2scan+rvv10 | 600 | H24O12 | 7.701 | 6 | −189.29031 | 0.011 | 0.0062 |
| VASP | r2scan+rvv10 | 600 | H24O12 | 7.701 | 18 | −189.29003 | −0.193 | 0.0065 |
| VASP | r2scan+rvv10 (spin) | 500 | H8O4 | 6.227 | 12 | −63.04217 |  | 0.1829 |
| VASP | r2scan+rvv10 | 600 | H8O4 | 6.064 | 12 | −63.09340 | 0.126 | 0.0226 |
| VASP | r2scan+rvv10 | 600 | H8O4 | 6.064 | 40 | −63.09294 | −0.169 | 0.0225 |
| VASP | r2scan+rvv10 (spin) | 500 | Mg1I2 | 36.276 | 12 | −56.35275 |  | 0.0445 |
| VASP | r2scan+rvv10 | 600 | Mg1I2 | 34.425 | 7 | −56.37013 | −0.008 | 0.0004 |
| VASP | r2scan+rvv10 | 600 | Mg1I2 | 34.425 | 31 | −56.37313 | −0.014 | 0.0041 |
| VASP | r2scan+rvv10 (spin) | 500 | Mg1O1 | 9.263 | 16 | −15.89598 |  | 0.0000 |
| VASP | r2scan+rvv10 | 600 | Mg1O1 | 9.173 | 16 | −15.89379 | 0.041 | 0.0000 |
| VASP | r2scan+rvv10 | 600 | Mg1O1 | 9.173 | 47 | −15.89402 | 0.042 | 0.0000 |
| VASP | r2scan+rvv10 (spin) | 500 | Mg4H8I8O4 | 21.970 | 6 | −289.66123 |  | 0.1176 |
| VASP | r2scan+rvv10 | 600 | Mg4H8I8O4 | 21.341 | 4 | −289.74528 | −0.000 | 0.0171 |
| VASP | r2scan+rvv10 | 600 | Mg4H8I8O4 | 21.341 | 15 | −289.75314 | −0.050 | 0.0146 |
| VASP | r2scan+rvv10 (spin) | 500 | H4I2Mg1O2 | 18.378 | 14 | −88.42602 |  | 0.2389 |
| VASP | r2scan+rvv10 | 600 | H4I2Mg1O2 | 17.267 | 10 | −88.48143 | 0.024 | 0.0113 |
| VASP | r2scan+rvv10 | 600 | H4I2Mg1O2 | 17.267 | 47 | −88.48311 | −0.061 | 0.0102 |
